# Thermoelectric transport: Rb9Ca5Sn4H27, polymorph S12

The nominal charges in Rb9Ca5Sn4H27 are Rb +1, Ca +2, Sn +2 and H -1.

Seebeck coefficient from the bands alone at 300 K, by net doping, for S12 with a gap of 3.30 eV, in μV/K (VASP, r²SCAN without spin–orbit coupling; BoltzTraP2; ± is the largest change with a tenth of the k-points left out)
| State | Carriers | 10¹⁸ per cm³ | 10¹⁹ | 10²⁰ | 10¹⁹, with the rate following the density of states |
| --- | --- | --- | --- | --- | --- |
| S12 | holes | +593 | +394 ± 1 | +196 | +379 |
| S12 | electrons | −504 | −307 ± 1 | −121 | −274 |

No power factor or zT
Neither is given for holes and electrons, since their scattering wasn't calculated.
